# Phonons of ScAlO3 in DFT: YScAl16Hg2O28

Calculated with VASP (r²SCAN+rVV10) and phonopy.

## The displacements

| Run | Atom | Displacement (Å) | Energy above the undisplaced cell (meV) | Restoring force over displacement (eV/Å²) | Electronic steps |
| --- | --- | --- | --- | --- | --- |
| 1 | Sc 1 | −0.0103 −0.0142 −0.0097 | 3.55 | 14.560 | 11 |
| 2 | Sc 1 | 0.0000 0.0000 −0.0200 | 3.57 | 15.846 | 11 |
| 3 | Al 17 | 0.0000 0.0000 −0.0200 | 4.63 | 21.824 | 11 |
| 4 | Al 17 | −0.0103 −0.0142 −0.0097 | 4.26 | 19.946 | 11 |
| 5 | Al 17 | −0.0103 0.0142 0.0097 | 5.27 | 25.018 | 11 |
| 6 | O 33 | 0.0000 0.0000 −0.0200 | 2.71 | 15.852 | 11 |
| 7 | O 33 | −0.0103 −0.0142 −0.0097 | 3.13 | 16.343 | 12 |
| 8 | O 33 | −0.0103 0.0142 0.0097 | 3.76 | 16.487 | 11 |
| 9 | O 65 | −0.0103 −0.0142 −0.0097 | 4.53 | 18.929 | 12 |
| 10 | O 65 | 0.0000 0.0000 −0.0200 | 3.94 | 15.369 | 11 |
| 11 | Sc 1 | 0.0103 0.0142 0.0097 | 2.79 | 14.431 | 11 |
| 12 | Sc 1 | 0.0000 0.0000 0.0200 | 2.91 | 16.428 | 10 |
| 13 | O 33 | 0.0000 0.0000 0.0200 | 4.28 | 16.402 | 11 |
| 14 | O 33 | 0.0103 0.0142 0.0097 | 3.82 | 15.761 | 11 |
| 15 | O 33 | 0.0103 −0.0142 −0.0097 | 3.26 | 15.918 | 12 |
| 16 | O 65 | 0.0103 0.0142 0.0097 | 3.52 | 18.631 | 11 |
| 17 | O 65 | 0.0000 0.0000 0.0200 | 2.35 | 15.987 | 10 |
| 18 | Al 17 | 0.0000 0.0000 0.0200 | 4.63 | 21.824 | 11 |
| 19 | Al 17 | 0.0103 0.0142 0.0097 | 4.26 | 19.946 | 11 |
| 20 | Al 17 | 0.0103 −0.0142 −0.0097 | 5.27 | 25.019 | 12 |

## The run that the report quotes

```
DAV:   5    -0.892531899012E+03    0.35289E-01   -0.90470E-02  1184   0.155E+00    0.338E-01
DAV:   6    -0.892532279527E+03   -0.38051E-03   -0.30382E-02  1216   0.616E-01    0.187E-01
DAV:   7    -0.892532005893E+03    0.27363E-03   -0.23346E-03  1184   0.300E-01    0.655E-02
DAV:   8    -0.892532014585E+03   -0.86923E-05   -0.26653E-04  1224   0.673E-02    0.227E-02
DAV:   9    -0.892532037109E+03   -0.22524E-04   -0.29251E-05  1008   0.278E-02    0.437E-03
DAV:  10    -0.892532032015E+03    0.50936E-05   -0.21238E-06   544   0.134E-02    0.289E-03
DAV:  11    -0.892532030390E+03    0.16256E-05   -0.20311E-06   544   0.105E-02
   1 F= -.89253203E+03 E0= -.89253203E+03  d E =-.216008E-13
```

```
  FREE ENERGIE OF THE ION-ELECTRON SYSTEM (eV)
  ---------------------------------------------------
  free  energy   TOTEN  =      -892.53203039 eV

  energy  without entropy=     -892.53203039  energy(sigma->0) =     -892.53203039
 POSITION                                       TOTAL-FORCE (eV/Angst)
 -----------------------------------------------------------------------------------
     -4.19974     -0.44053     -3.97764        -0.010789      0.002445     -0.036006
     -4.19974     -0.44053     -8.89363        -0.000819      0.003249     -0.037231
     -9.41386     -0.44053     -3.97764        -0.003446     -0.001016     -0.022121
     -9.41386     -0.44053     -8.89363         0.021272     -0.002933     -0.122059
     -8.83556      0.44053     -6.43563         0.000836     -0.004507     -0.090190
     -8.83556      0.44053     -1.51964         0.005543     -0.006390     -0.024136
     -3.62144      0.44053     -6.43563         0.001189     -0.004785     -0.046899
     -3.62144      0.44053     -1.51964         0.010565     -0.004817     -0.034690
     -6.80680      4.03218      1.51964        -0.010273     -0.005115      0.039396
     -6.80680      4.03218     -3.39635        -0.010039      0.003144      0.033324
     -6.80680     -3.15112     -3.39635        -0.005383     -0.008104      0.038431
     -6.80680     -3.15112     -8.31234        -0.009296     -0.001905      0.037813
     -6.22850      3.15112     -5.85434         0.010991      0.009161      0.040304
     -6.22850      3.15112     -0.93835         0.006290     -0.001798      0.038763
     -6.22850     -4.03218    -10.77033         0.007671      0.013611      0.030955
     -6.22850     -4.03218     -5.85434         0.012539     -0.000075      0.041370
     -6.22850      0.44053     -5.85434         0.017198     -0.003940      0.038438
     -6.22850      0.44053     -0.93835         0.007107     -0.004763      0.039697
     -1.01438      0.44053     -5.85434         0.031501     -0.007061     -0.035585
     -1.01438      0.44053     -0.93835         0.014480     -0.008377      0.053695
     -1.59268     -0.44053     -3.39635        -0.012436      0.000853      0.051648
     -1.59268     -0.44053     -8.31234        -0.020447      0.001807     -0.016228
     -6.80680     -0.44053     -3.39635        -0.007615      0.002406      0.041076
     -6.80680     -0.44053     -8.31234        -0.017043      0.002582      0.028892
     -3.62144     -4.03218    -11.35162         0.007885      0.010457     -0.042247
     -3.62144     -4.03218     -6.43563         0.007627      0.002173     -0.036280
     -3.62144      3.15112     -6.43563         0.008502      0.005466     -0.037895
     -3.62144      3.15112     -1.51964         0.012573     -0.000790     -0.037128
     -4.19974     -3.15112     -3.97764        -0.011797     -0.009197     -0.037131
     -4.19974     -3.15112     -8.89363        -0.007141      0.001696     -0.035584
     -4.19974      4.03218      0.93835        -0.005598     -0.007441     -0.034524
     -4.19974      4.03218     -3.97764        -0.010545      0.006297     -0.044954
     -8.05076      1.79582      0.59160        -0.002578     -0.011165      0.039845
     -8.05076      1.79582     -4.32439         0.015242      0.004860      0.051374
     -2.83664      1.79582      0.59160         0.013262     -0.007582      0.042158
     -2.83664      1.79582     -4.32439         0.000405      0.007228      0.050111
     -4.98454     -1.79582     -1.86639        -0.008299      0.001209      0.043818
     -4.98454     -1.79582     -6.78238        -0.005521     -0.001449      0.039871
     -4.98454      5.38747      3.04960        -0.010059      0.001623      0.055060
     -4.98454      5.38747     -1.86639        -0.003809      0.006518     -0.006011
     -5.44370      1.79582     -7.96559         0.010120     -0.001398     -0.045668
     -5.44370      1.79582     -3.04960         0.007206      0.001271     -0.041769
     -5.44370     -5.38747    -12.88158         0.011724      0.006927     -0.091819
     -5.44370     -5.38747     -7.96559         0.005523      0.001670     -0.030526
     -2.37748     -1.79582    -10.42358        -0.000334      0.004818     -0.034260
     -2.37748     -1.79582     -5.50759        -0.018023     -0.011028     -0.045736
     -7.59161     -1.79582    -10.42358        -0.015141      0.007200     -0.035486
     -7.59161     -1.79582     -5.50759        -0.002174     -0.007577     -0.043431
      0.00000      0.00000     -7.39399        -0.017959      0.040558      0.436483
      0.00000      0.00000     -2.45799         0.000261      0.000887     -0.018685
     -5.21412      0.00000     -7.37398        -0.000240      0.004179      0.007101
     -5.21412      0.00000     -2.45799         0.000155     -0.000237     -0.003073
     -7.82118      0.00000      0.00000         0.029952      0.007177     -0.017435
     -7.82118      0.00000     -4.91599        -0.017658      0.003770     -0.017379
     -2.60706      0.00000      0.00000        -0.017930      0.003677     -0.017319
     -2.60706      0.00000     -4.91599         0.029765      0.007258     -0.017234
     -2.60706     -3.59165     -4.91599         0.004053      0.007894     -0.001477
     -2.60706     -3.59165     -9.83198        -0.003993     -0.009129     -0.001918
     -2.60706      3.59165      0.00000        -0.004040      0.005541     -0.001457
     -2.60706      3.59165     -4.91599         0.004872     -0.009224     -0.001940
     -5.21412     -3.59165     -2.45799         0.002494      0.008537      0.009549
     -5.21412     -3.59165     -7.37398        -0.000525     -0.002875     -0.003230
     -5.21412      3.59165      2.45799        -0.000527     -0.002930     -0.003194
     -5.21412      3.59165     -2.45800         0.002487      0.008634      0.009663
     -2.97200     -1.79582     -2.56368         0.021062      0.000616      0.011458
     -2.97200     -1.79582     -7.47967         0.010732     -0.009521      0.038401
     -8.18612     -1.79582     -2.56368         0.018056      0.001188      0.008279
     -8.18612     -1.79582     -7.47967         0.018563     -0.004929      0.059083
     -4.84918     -5.38747     -9.93767        -0.039056     -0.054898     -0.028535
     -4.84918     -5.38747     -5.02168        -0.014373      0.040387     -0.021704
     -4.84918      1.79582     -5.02168        -0.018293     -0.004423      0.016294
     -4.84918      1.79582     -0.10569        -0.021315      0.004481      0.017543
     -5.57906      5.38747      0.10569         0.024107      0.039227     -0.057439
     -5.57906      5.38747     -4.81030        -0.000681     -0.056203     -0.065587
     -5.57906     -1.79582     -4.81030         0.017805      0.004043     -0.018646
     -5.57906     -1.79582     -9.72629         0.020524     -0.004730     -0.019586
     -7.45624      1.79582     -7.26830        -0.028354     -0.010030      0.002071
     -7.45624      1.79582     -2.35231        -0.018061      0.000309     -0.025051
     -2.24212      1.79582     -7.26830        -0.019576     -0.005724      0.022641
     -2.24212      1.79582     -2.35231        -0.020957      0.001030     -0.028120
 -----------------------------------------------------------------------------------
    total drift:                               -0.000650      0.000276     -0.000556
```

## Frequencies at the wave vectors that the supercell holds, in THz

(0.500, 0.500, 0.000): 4.14 4.14 5.06 5.06 6.06 6.06 6.30 6.30 6.66 6.66 8.17 8.17 8.92 8.92 9.18 9.18 9.32 9.32 10.00 10.00 10.24 10.24 11.15 11.15 11.49 11.49 12.68 12.68 12.98 12.98 13.94 13.94 13.98 13.98 14.80 14.80 14.96 14.96 14.98 14.98 15.60 15.60 17.01 17.01 17.68 17.68 18.64 18.64 18.67 18.67 20.05 20.05 20.12 20.12 21.35 21.35 21.45 21.45 21.78 21.78

(0.000, 0.500, 0.500): 4.33 4.33 4.33 4.33 5.90 5.90 5.90 5.90 7.66 7.66 7.66 7.66 8.71 8.71 8.71 8.71 10.08 10.08 10.08 10.08 11.29 11.29 11.29 11.29 12.30 12.30 12.30 12.30 13.59 13.59 13.59 13.59 14.68 14.68 14.68 14.68 15.21 15.21 15.21 15.21 16.08 16.08 16.08 16.08 18.07 18.07 18.07 18.07 18.51 18.51 18.51 18.51 19.58 19.58 19.58 19.58 23.07 23.07 23.07 23.07

(0.500, 0.000, 0.500): 5.10 5.10 5.28 5.28 5.89 5.89 5.89 5.89 6.24 6.24 7.05 7.05 8.34 8.34 8.83 8.83 9.90 9.90 10.28 10.28 11.12 11.12 11.49 11.49 12.06 12.06 12.10 12.10 13.34 13.34 13.91 13.91 13.96 13.96 14.70 14.70 15.21 15.21 15.28 15.28 15.75 15.75 16.58 16.58 16.81 16.81 18.04 18.04 18.09 18.09 18.77 18.77 20.11 20.11 20.53 20.53 22.76 22.76 23.17 23.17

Further known sources of error: the phonons' missing dipole–dipole term.
